# A pull to the peak of the stress for S90: Li4Fe2SnBr14

Its self-consistent runs. A gap that is reported also takes in k-points off these meshes
| Program | Functional | Cutoff (eV) | Cell | Å³/atom | k-points | Energy (eV) | Band edges on its mesh (eV) | Pressure (GPa) | Largest force (eV/Å) |
| --- | --- | --- | --- | --- | --- | --- | --- | --- | --- |
| Our DFT code | r2scan+rvv10 (spin) | 500 | Li4Fe2Sn1Br14 | 27.159 | 18 | −54930.85377 | 2.0824 3.8403 | −0.164 | 0.0008 |
| Our DFT code | r2scan+rvv10 (spin) | 500 | Li4Fe2Sn1Br14 | 27.431 | 18 | −54930.84624 | 1.9746 3.7468 | −0.319 | 0.0007 |
| Our DFT code | r2scan+rvv10 (spin) | 500 | Li4Fe2Sn1Br14 | 27.431 | 18 | −54930.84601 | 1.9784 3.7503 | −0.325 | 0.0003 |
| Our DFT code | r2scan+rvv10 (spin) | 500 | Li4Fe2Sn1Br14 | 27.157 | 18 | −54930.84870 | 2.0702 3.8400 | −0.146 | 0.0012 |
| Our DFT code | r2scan+rvv10 (spin) | 500 | Li4Fe2Sn1Br14 | 27.157 | 18 | −54930.84934 | 2.0798 3.8429 | −0.146 | 0.0008 |
| Our DFT code | r2scan+rvv10 (spin) | 500 | Li4Fe2Sn1Br14 | 27.157 | 18 | −54930.85157 | 2.0689 3.8405 | −0.143 | 0.0014 |
| Our DFT code | r2scan+rvv10 (spin) | 500 | Li4Fe2Sn1Br14 | 27.051 | 18 | −54930.85445 | 2.1262 3.8773 | −0.098 | 0.0009 |
| Our DFT code | r2scan+rvv10 (spin) | 500 | Li4Fe2Sn1Br14 | 27.060 | 18 | −54930.85445 | 2.1223 3.8742 | −0.103 | 0.0007 |
| Our DFT code | r2scan+rvv10 (spin) | 500 | Li4Fe2Sn1Br14 | 27.091 | 18 | −54930.77815 | 2.1538 3.8627 | −0.068 | 0.0009 |
| Our DFT code | r2scan+rvv10 (spin) | 500 | Li4Fe2Sn1Br14 | 27.544 | 18 | −54930.78655 | 1.9672 3.7100 | −0.345 | 0.0019 |
| Our DFT code | r2scan+rvv10 (spin) | 500 | Li4Fe2Sn1Br14 | 27.502 | 18 | −54930.78681 | 1.9846 3.7244 | −0.321 | 0.0014 |
| Our DFT code | r2scan+rvv10 (spin) | 500 | Li4Fe2Sn1Br14 | 28.061 | 18 | −54930.61279 | 1.8359 3.5516 | −0.464 | 0.0010 |
| Our DFT code | r2scan+rvv10 (spin) | 500 | Li4Fe2Sn1Br14 | 28.143 | 18 | −54930.61388 | 1.8056 3.5261 | −0.506 | 0.0004 |
| Our DFT code | r2scan+rvv10 (spin) | 500 | Li4Fe2Sn1Br14 | 28.151 | 18 | −54930.61409 | 1.8025 3.5247 | −0.509 | 0.0021 |
| Our DFT code | r2scan+rvv10 (spin) | 500 | Li4Fe2Sn1Br14 | 28.768 | 18 | −54930.39095 | 1.6660 3.3623 | −0.563 | 0.0005 |
| Our DFT code | r2scan+rvv10 (spin) | 500 | Li4Fe2Sn1Br14 | 28.803 | 18 | −54930.39180 | 1.6538 3.3501 | −0.587 | 0.0010 |
| Our DFT code | r2scan+rvv10 (spin) | 500 | Li4Fe2Sn1Br14 | 28.803 | 18 | −54930.39246 | 1.6534 3.3481 | −0.590 | 0.0017 |
| Our DFT code | r2scan+rvv10 (spin) | 500 | Li4Fe2Sn1Br14 | 29.420 | 18 | −54930.16285 | 1.5607 3.2307 | −0.487 | 0.0018 |
| Our DFT code | r2scan+rvv10 (spin) | 500 | Li4Fe2Sn1Br14 | 29.533 | 18 | −54930.23656 | 1.4382 3.1797 | −0.247 | 0.0011 |
| Our DFT code | r2scan+rvv10 (spin) | 500 | Li4Fe2Sn1Br14 | 29.615 | 18 | −54930.26691 | 1.3915 3.1376 | −0.246 | 0.0022 |
| Our DFT code | r2scan+rvv10 (spin) | 500 | Li4Fe2Sn1Br14 | 29.678 | 18 | −54930.27708 | 1.3681 3.1206 | −0.275 | 0.0012 |
| Our DFT code | r2scan+rvv10 (spin) | 500 | Li4Fe2Sn1Br14 | 29.663 | 18 | −54930.28070 | 1.3738 3.1235 | −0.260 | 0.0011 |
| Our DFT code | r2scan+rvv10 (spin) | 500 | Li4Fe2Sn1Br14 | 29.630 | 18 | −54930.28125 | 1.3875 3.1326 | −0.242 | 0.0008 |
| Our DFT code | r2scan+rvv10 (spin) | 500 | Li4Fe2Sn1Br14 | 29.609 | 18 | −54930.28139 | 1.3959 3.1383 | −0.233 | 0.0009 |
| Our DFT code | r2scan+rvv10 (spin) | 500 | Li4Fe2Sn1Br14 | 28.481 | 18 | −54930.50663 | 1.7228 3.4326 | −0.560 | 0.0011 |
| Our DFT code | r2scan+rvv10 (spin) | 500 | Li4Fe2Sn1Br14 | 29.116 | 18 | −54930.27609 | 1.5985 3.2762 | −0.589 | 0.0017 |
| Our DFT code | r2scan+rvv10 (spin) | 500 | Li4Fe2Sn1Br14 | 29.118 | 18 | −54930.27607 | 1.5958 3.2776 | −0.574 | 0.0019 |
| Our DFT code | r2scan+rvv10 (spin) | 500 | Li4Fe2Sn1Br14 | 28.643 | 18 | −54930.45009 | 1.6863 3.3888 | −0.578 | 0.0020 |
